# A search under pressure: AlCrGaAgBr8O

DFT here is VASP in r²SCAN+rVV10.

P1 at 2 GPa, as DFT relaxed it:
P1; a 6.690, b 7.124, c 13.662, α 83.0, β 82.5, γ 85.0
Al 0.736 0.940 0.679
Al 0.239 0.852 0.691
Cr 0.044 0.889 0.487
Cr 0.542 0.873 0.489
Ga 0.523 0.387 0.087
Ga 0.916 0.731 0.234
Ag 0.539 0.074 0.899
Ag 0.098 0.586 0.952
Br 0.710 0.745 0.827
Br 0.582 0.817 0.305
Br 0.815 0.626 0.512
Br 0.699 0.251 0.713
Br 0.101 0.951 0.296
Br 0.767 0.135 0.470
Br 0.390 0.699 0.058
Br 0.799 0.319 0.968
Br 0.238 0.539 0.765
Br 0.085 0.451 0.280
Br 0.306 0.624 0.506
Br 0.172 0.042 0.818
Br 0.618 0.315 0.242
Br 0.278 0.140 0.472
Br 0.874 0.836 0.070
Br 0.275 0.198 0.053
O 0.005 0.894 0.630
O 0.498 0.890 0.632
Al has 4 Br/O at 1.84–2.33 Å; Cr has 6 Br/O at 1.95–2.58 Å; Ga has 4 Br at 2.27–2.38 Å; Ag has 5 Br at 2.66–3.14 Å.

VASP's OSZICAR for P1 at 2 GPa, and the stress from its OUTCAR, to which the script adds a correction for the finite basis (the Pulay stress):
       N       E                     dE             d eps       ncg     rms          rms(c)
DAV:   1     0.337583429708E+04    0.33758E+04   -0.10529E+05 12520   0.173E+03
DAV:   2     0.244825455230E+03   -0.31310E+04   -0.29604E+04 16952   0.735E+02
DAV:   3    -0.349216122353E+03   -0.59404E+03   -0.56168E+03 21872   0.361E+02
DAV:   4    -0.424791385787E+03   -0.75575E+02   -0.72549E+02 22912   0.148E+02
DAV:   5    -0.431911492171E+03   -0.71201E+01   -0.68634E+01 22864   0.525E+01
DAV:   6    -0.432979356812E+03   -0.10679E+01   -0.10333E+01 22912   0.158E+01    0.344E+01
DAV:   7    -0.355901223457E+03    0.77078E+02   -0.77788E+01 21176   0.764E+01    0.156E+01
DAV:   8    -0.355986908740E+03   -0.85685E-01   -0.99971E+00 22464   0.200E+01    0.126E+01
DAV:   9    -0.355912041613E+03    0.74867E-01   -0.23402E+00 22168   0.120E+01    0.800E+00
DAV:  10    -0.355978238834E+03   -0.66197E-01   -0.14879E+00 21976   0.832E+00    0.369E+00
DAV:  11    -0.356055614046E+03   -0.77375E-01   -0.46874E-01 21600   0.509E+00    0.184E+00
DAV:  12    -0.356060706763E+03   -0.50927E-02   -0.67295E-02 22144   0.145E+00    0.191E+00
DAV:  13    -0.356063238209E+03   -0.25314E-02   -0.14999E-02 22640   0.970E-01    0.238E+00
DAV:  14    -0.356066954769E+03   -0.37166E-02   -0.81213E-02 20376   0.315E+00    0.113E+00
DAV:  15    -0.356077563814E+03   -0.10609E-01   -0.76490E-02 22592   0.115E+00    0.115E+00
DAV:  16    -0.356068874099E+03    0.86897E-02   -0.86639E-03 20896   0.778E-01    0.119E+00
DAV:  17    -0.356060691668E+03    0.81824E-02   -0.37825E-02 20712   0.150E+00    0.857E-01
DAV:  18    -0.356061154496E+03   -0.46283E-03   -0.81805E-03 20656   0.423E-01    0.768E-01
DAV:  19    -0.356061113974E+03    0.40522E-04   -0.13503E-03 21232   0.266E-01    0.647E-01
DAV:  20    -0.356060737953E+03    0.37602E-03   -0.68076E-04 21544   0.271E-01    0.471E-01
DAV:  21    -0.356060604787E+03    0.13317E-03   -0.12906E-03 21264   0.258E-01    0.318E-01
DAV:  22    -0.356060408279E+03    0.19651E-03   -0.33619E-04 19736   0.175E-01    0.971E-02
DAV:  23    -0.356060401983E+03    0.62955E-05   -0.12965E-04 18920   0.621E-02    0.938E-02
DAV:  24    -0.356060332355E+03    0.69628E-04   -0.18522E-05 11336   0.590E-02    0.207E-02
DAV:  25    -0.356060320978E+03    0.11377E-04   -0.17187E-05 11272   0.480E-02    0.178E-02
DAV:  26    -0.356060311043E+03    0.99348E-05   -0.22044E-05 11968   0.374E-02    0.866E-03
DAV:  27    -0.356060315181E+03   -0.41379E-05   -0.59343E-06 10064   0.365E-02
   1 F= -.35606032E+03 E0= -.35606032E+03  d E =-.404145E-14  mag=     6.0000
  in kB      17.12476    16.95730    17.50713    -0.08287    -0.00742    -0.17907
  external pressure =       17.20 kB  Pullay stress =        0.00 kB

P2 at 2 GPa, as DFT relaxed it:
P1; a 6.689, b 7.081, c 13.870, α 83.2, β 80.8, γ 83.1
Al 0.708 0.932 0.675
Al 0.215 0.860 0.680
Cr 0.032 0.878 0.482
Cr 0.534 0.859 0.484
Ga 0.579 0.393 0.076
Ga 0.923 0.735 0.221
Ag 0.810 0.366 0.833
Ag 0.181 0.712 0.936
Br 0.677 0.768 0.829
Br 0.584 0.778 0.306
Br 0.817 0.611 0.506
Br 0.650 0.258 0.690
Br 0.111 0.924 0.295
Br 0.750 0.123 0.456
Br 0.422 0.709 0.073
Br 0.928 0.399 0.007
Br 0.216 0.557 0.765
Br 0.050 0.427 0.251
Br 0.301 0.609 0.507
Br 0.152 0.065 0.803
Br 0.567 0.263 0.235
Br 0.258 0.130 0.469
Br 0.894 0.904 0.070
Br 0.449 0.223 0.971
O 0.979 0.891 0.625
O 0.482 0.883 0.625
Al has 4 Br/O at 1.84–2.33 Å; Cr has 6 Br/O at 1.96–2.56 Å; Ga has 4 Br at 2.26–2.39 Å; Ag has 5 or 6 Br at 2.63–3.14 Å.

VASP's OSZICAR for P2 at 2 GPa, and the stress from its OUTCAR, to which the script adds a correction for the finite basis (the Pulay stress):
       N       E                     dE             d eps       ncg     rms          rms(c)
DAV:   1     0.338175772135E+04    0.33818E+04   -0.10490E+05 12584   0.172E+03
DAV:   2     0.251393378706E+03   -0.31304E+04   -0.29621E+04 17056   0.738E+02
DAV:   3    -0.347340394560E+03   -0.59873E+03   -0.56581E+03 21760   0.359E+02
DAV:   4    -0.424552054789E+03   -0.77212E+02   -0.73985E+02 22936   0.150E+02
DAV:   5    -0.431885548721E+03   -0.73335E+01   -0.70573E+01 22824   0.532E+01
DAV:   6    -0.433002769789E+03   -0.11172E+01   -0.10814E+01 22928   0.160E+01    0.343E+01
DAV:   7    -0.355807300715E+03    0.77195E+02   -0.76732E+01 21176   0.763E+01    0.155E+01
DAV:   8    -0.355889032782E+03   -0.81732E-01   -0.10312E+01 22328   0.203E+01    0.125E+01
DAV:   9    -0.355841130460E+03    0.47902E-01   -0.22951E+00 22304   0.117E+01    0.802E+00
DAV:  10    -0.355913522288E+03   -0.72392E-01   -0.14803E+00 21968   0.831E+00    0.368E+00
DAV:  11    -0.355994066756E+03   -0.80544E-01   -0.45431E-01 21488   0.503E+00    0.182E+00
DAV:  12    -0.355998764356E+03   -0.46976E-02   -0.68722E-02 22760   0.149E+00    0.191E+00
DAV:  13    -0.356001491749E+03   -0.27274E-02   -0.15212E-02 22648   0.927E-01    0.238E+00
DAV:  14    -0.356005476628E+03   -0.39849E-02   -0.10433E-01 21120   0.326E+00    0.102E+00
DAV:  15    -0.356014959660E+03   -0.94830E-02   -0.77843E-02 22072   0.111E+00    0.110E+00
DAV:  16    -0.356005814996E+03    0.91447E-02   -0.89553E-03 21064   0.894E-01    0.117E+00
DAV:  17    -0.355997666977E+03    0.81480E-02   -0.32070E-02 21328   0.135E+00    0.891E-01
DAV:  18    -0.355997875174E+03   -0.20820E-03   -0.10822E-02 21752   0.542E-01    0.737E-01
DAV:  19    -0.355997644362E+03    0.23081E-03   -0.12040E-03 21696   0.295E-01    0.546E-01
DAV:  20    -0.355997139935E+03    0.50443E-03   -0.13409E-03 21400   0.395E-01    0.438E-01
DAV:  21    -0.355997031878E+03    0.10806E-03   -0.55486E-04 21504   0.158E-01    0.247E-01
DAV:  22    -0.355997011619E+03    0.20259E-04   -0.18627E-04 20888   0.729E-02    0.220E-01
DAV:  23    -0.355996911319E+03    0.10030E-03   -0.62225E-05 16504   0.728E-02    0.135E-01
DAV:  24    -0.355996830673E+03    0.80647E-04   -0.26692E-05 12024   0.497E-02    0.422E-02
DAV:  25    -0.355996812348E+03    0.18325E-04   -0.29985E-05 13224   0.569E-02    0.289E-02
DAV:  26    -0.355996803019E+03    0.93292E-05   -0.18064E-05 10952   0.396E-02    0.184E-02
DAV:  27    -0.355996799713E+03    0.33053E-05   -0.81855E-06 10136   0.415E-02
   1 F= -.35599680E+03 E0= -.35599680E+03  d E =-.180017E-11  mag=     6.0001
  in kB      16.94979    17.11578    17.55715    -0.09775    -0.02692     0.12835
  external pressure =       17.21 kB  Pullay stress =        0.00 kB

P3 at 2 GPa, as DFT relaxed it:
P1; a 6.662, b 7.081, c 13.729, α 89.5, β 81.2, γ 88.3
Al 0.351 0.890 0.309
Al 0.853 0.804 0.309
Cr 0.041 0.830 0.506
Cr 0.539 0.844 0.507
Ga 0.498 0.428 0.903
Ga 0.161 0.998 0.763
Ag 0.315 0.066 0.080
Ag 0.837 0.651 0.077
Br 0.388 0.703 0.169
Br 0.494 0.883 0.695
Br 0.307 0.579 0.498
Br 0.358 0.206 0.262
Br 0.979 0.764 0.690
Br 0.275 0.091 0.511
Br 0.665 0.710 0.918
Br 0.166 0.409 0.992
Br 0.869 0.494 0.253
Br 0.493 0.388 0.737
Br 0.793 0.582 0.507
Br 0.887 0.004 0.172
Br 0.994 0.272 0.736
Br 0.787 0.095 0.504
Br 0.153 0.900 0.925
Br 0.676 0.198 0.981
O 0.085 0.842 0.362
O 0.585 0.846 0.363
Al has 4 Br/O at 1.84–2.33 Å; Cr has 6 Br/O at 1.96–2.57 Å; Ga has 4 Br at 2.26–2.39 Å; Ag has 5 or 6 Br at 2.63–3.08 Å.

VASP's OSZICAR for P3 at 2 GPa, and the stress from its OUTCAR, to which the script adds a correction for the finite basis (the Pulay stress):
       N       E                     dE             d eps       ncg     rms          rms(c)
DAV:   1     0.338437521201E+04    0.33844E+04   -0.10516E+05 12544   0.172E+03
DAV:   2     0.254174317257E+03   -0.31302E+04   -0.29612E+04 16944   0.738E+02
DAV:   3    -0.347185257949E+03   -0.60136E+03   -0.56852E+03 21784   0.362E+02
DAV:   4    -0.424698485483E+03   -0.77513E+02   -0.74289E+02 22936   0.150E+02
DAV:   5    -0.432027869356E+03   -0.73294E+01   -0.70508E+01 22784   0.531E+01
DAV:   6    -0.433137875077E+03   -0.11100E+01   -0.10751E+01 22888   0.161E+01    0.351E+01
DAV:   7    -0.355773382718E+03    0.77364E+02   -0.79419E+01 21064   0.773E+01    0.158E+01
DAV:   8    -0.355912193476E+03   -0.13881E+00   -0.99043E+00 22288   0.202E+01    0.127E+01
DAV:   9    -0.355828553514E+03    0.83640E-01   -0.26825E+00 22472   0.125E+01    0.795E+00
DAV:  10    -0.355921800732E+03   -0.93247E-01   -0.14423E+00 22168   0.737E+00    0.375E+00
DAV:  11    -0.355992442358E+03   -0.70642E-01   -0.41489E-01 21464   0.502E+00    0.173E+00
DAV:  12    -0.355999461542E+03   -0.70192E-02   -0.63056E-02 21688   0.150E+00    0.177E+00
DAV:  13    -0.356001804792E+03   -0.23433E-02   -0.10544E-02 22968   0.710E-01    0.228E+00
DAV:  14    -0.355999466826E+03    0.23380E-02   -0.43600E-02 20784   0.237E+00    0.123E+00
DAV:  15    -0.356002926247E+03   -0.34594E-02   -0.37139E-02 22232   0.879E-01    0.114E+00
DAV:  16    -0.356001078835E+03    0.18474E-02   -0.47549E-03 21208   0.525E-01    0.134E+00
DAV:  17    -0.355999589476E+03    0.14894E-02   -0.94095E-03 20576   0.834E-01    0.119E+00
DAV:  18    -0.355999630500E+03   -0.41025E-04   -0.27777E-03 22288   0.277E-01    0.102E+00
DAV:  19    -0.355999487585E+03    0.14292E-03   -0.71176E-04 20456   0.149E-01    0.850E-01
DAV:  20    -0.355999165986E+03    0.32160E-03   -0.60077E-04 21312   0.259E-01    0.626E-01
DAV:  21    -0.355998952774E+03    0.21321E-03   -0.43752E-04 20104   0.141E-01    0.376E-01
DAV:  22    -0.355998933576E+03    0.19198E-04   -0.20184E-04 20736   0.103E-01    0.361E-01
DAV:  23    -0.355998784798E+03    0.14878E-03   -0.70484E-05 15120   0.655E-02    0.197E-01
DAV:  24    -0.355998717761E+03    0.67036E-04   -0.43192E-05 13864   0.616E-02    0.145E-01
DAV:  25    -0.355998663520E+03    0.54241E-04   -0.37492E-05 12904   0.456E-02    0.974E-02
DAV:  26    -0.355998619384E+03    0.44136E-04   -0.23163E-05 12192   0.362E-02    0.509E-02
DAV:  27    -0.355998608648E+03    0.10737E-04   -0.76723E-06 10472   0.333E-02    0.392E-02
DAV:  28    -0.355998587378E+03    0.21270E-04   -0.48473E-06 10080   0.286E-02    0.113E-02
DAV:  29    -0.355998603893E+03   -0.16515E-04   -0.32577E-06 10080   0.264E-02    0.333E-02
DAV:  30    -0.355998591215E+03    0.12678E-04   -0.25378E-06 10080   0.191E-02    0.167E-02
DAV:  31    -0.355998589067E+03    0.21482E-05   -0.20300E-06 10080   0.192E-02
   1 F= -.35599859E+03 E0= -.35599859E+03  d E =-.193560E-17  mag=     6.0000
  in kB      17.12532    16.76015    17.63578     0.07898     0.00793     0.01658
  external pressure =       17.17 kB  Pullay stress =        0.00 kB

GaAgBr4 at 2 GPa, as DFT relaxed it:
P21/c; a 7.309, b 6.572, c 13.448, α 90.0, β 91.6, γ 90.0
Ga 4e 0.708 0.808 0.403
Ag 4e 0.838 0.990 0.639
Br 4e 0.046 0.360 0.673
Br 4e 0.326 0.156 0.943
Br 4e 0.802 0.146 0.428
Br 4e 0.549 0.281 0.201
Ga has 4 Br at 2.31–2.37 Å; Ag has 6 Br at 2.72–3.02 Å.

VASP's OSZICAR for GaAgBr4 at 2 GPa, and the stress from its OUTCAR, to which the script adds a correction for the finite basis (the Pulay stress):
       N       E                     dE             d eps       ncg     rms          rms(c)
DAV:   1    -0.346573400970E+03   -0.34657E+03   -0.66636E+00  5024   0.135E+01    0.504E+00
DAV:   2    -0.346464220666E+03    0.10918E+00   -0.54375E-01  5304   0.934E+00    0.326E+00
DAV:   3    -0.346483314365E+03   -0.19094E-01   -0.31055E-01  6192   0.355E+00    0.258E+00
DAV:   4    -0.346483988001E+03   -0.67364E-03   -0.30775E-02  6304   0.775E-01    0.246E+00
DAV:   5    -0.346486014768E+03   -0.20268E-02   -0.42407E-02  6528   0.157E+00    0.118E+00
DAV:   6    -0.346479833084E+03    0.61817E-02   -0.18536E-02  6016   0.900E-01    0.633E-01
DAV:   7    -0.346477744536E+03    0.20885E-02   -0.83706E-03  4952   0.331E-01    0.948E-01
DAV:   8    -0.346478513747E+03   -0.76921E-03   -0.21313E-03  6080   0.251E-01    0.127E+00
DAV:   9    -0.346478223759E+03    0.28999E-03   -0.35977E-04  6264   0.890E-02    0.119E+00
DAV:  10    -0.346477548820E+03    0.67494E-03   -0.89898E-04  6184   0.226E-01    0.776E-01
DAV:  11    -0.346477457102E+03    0.91718E-04   -0.22203E-04  4992   0.636E-02    0.667E-01
DAV:  12    -0.346477231760E+03    0.22534E-03   -0.10683E-05  2992   0.655E-02    0.463E-01
DAV:  13    -0.346477070959E+03    0.16080E-03   -0.65794E-05  4944   0.583E-02    0.334E-01
DAV:  14    -0.346476922630E+03    0.14833E-03   -0.86368E-06  2904   0.355E-02    0.192E-01
DAV:  15    -0.346476841668E+03    0.80962E-04   -0.15799E-05  3296   0.176E-02    0.112E-01
DAV:  16    -0.346476823322E+03    0.18346E-04   -0.50350E-06  2960   0.151E-02    0.947E-02
DAV:  17    -0.346476761264E+03    0.62058E-04   -0.78103E-06  2976   0.481E-02    0.358E-02
DAV:  18    -0.346476741823E+03    0.19441E-04   -0.91020E-06  2928   0.134E-02    0.185E-02
DAV:  19    -0.346476732681E+03    0.91417E-05   -0.21011E-06  2872   0.112E-02    0.869E-03
DAV:  20    -0.346476730102E+03    0.25786E-05   -0.11855E-06  2848   0.121E-02
   1 F= -.34647673E+03 E0= -.34647673E+03  d E =-.651171E-76
  in kB      17.33806    16.74975    17.20822     0.00000     0.00000     0.04953
  external pressure =       17.10 kB  Pullay stress =        0.00 kB

Al2O3 at 2 GPa, as DFT relaxed it:
R-3c; a 4.738, b 4.738, c 12.929, α 90.0, β 90.0, γ 120.0
Al 12c 0.000 0.000 0.148
O 18e 0.694 0.000 0.250
Al has 6 O at 1.85–1.96 Å.

VASP's OSZICAR for Al2O3 at 2 GPa, and the stress from its OUTCAR, to which the script adds a correction for the finite basis (the Pulay stress):
       N       E                     dE             d eps       ncg     rms          rms(c)
DAV:   1    -0.951212023064E+02   -0.95121E+02   -0.14131E+00 13560   0.101E+01    0.205E+00
DAV:   2    -0.951026975351E+02    0.18505E-01   -0.93879E-02 17392   0.314E+00    0.210E+00
DAV:   3    -0.951008872521E+02    0.18103E-02   -0.14700E-02 17344   0.859E-01    0.113E+00
DAV:   4    -0.951016730509E+02   -0.78580E-03   -0.23917E-03 16728   0.663E-01    0.409E-01
DAV:   5    -0.951016760441E+02   -0.29932E-05   -0.86630E-04 17024   0.223E-01    0.234E-02
DAV:   6    -0.951016767150E+02   -0.67088E-06   -0.65826E-05 16616   0.670E-02    0.182E-02
DAV:   7    -0.951016937667E+02   -0.17052E-04   -0.33822E-06 10216   0.301E-02    0.669E-03
DAV:   8    -0.951016893953E+02    0.43714E-05   -0.20501E-06  8192   0.104E-02    0.146E-03
DAV:   9    -0.951016896305E+02   -0.23516E-06   -0.29270E-07  8192   0.900E-03
   1 F= -.95101690E+02 E0= -.95101690E+02  d E =-.355264E-16
  in kB      18.04140    18.04140    17.80441     0.00000    -0.00000     0.00000
  external pressure =       17.96 kB  Pullay stress =        0.00 kB

CrBr3 at 2 GPa, as DFT relaxed it:
R-3; a 6.225, b 6.225, c 17.586, α 90.0, β 90.0, γ 120.0
Cr 6c 0.667 0.333 0.167
Br 18f 0.332 0.012 0.248
Cr has 6 Br at 2.49 Å.

VASP's OSZICAR for CrBr3 at 2 GPa, and the stress from its OUTCAR, to which the script adds a correction for the finite basis (the Pulay stress):
       N       E                     dE             d eps       ncg     rms          rms(c)
DAV:   1     0.842504634933E+03    0.84250E+03   -0.35989E+04 11528   0.167E+03
DAV:   2    -0.306269453514E+02   -0.87313E+03   -0.82388E+03 14856   0.751E+02
DAV:   3    -0.141717565975E+03   -0.11109E+03   -0.10817E+03 15304   0.259E+02
DAV:   4    -0.146597028006E+03   -0.48795E+01   -0.47920E+01 14352   0.525E+01
DAV:   5    -0.146773166990E+03   -0.17614E+00   -0.17434E+00 14224   0.165E+01
DAV:   6    -0.146785232514E+03   -0.12066E-01   -0.12014E-01 14640   0.288E+00    0.235E+01
DAV:   7    -0.119490674562E+03    0.27295E+02   -0.27985E+01 13912   0.984E+01    0.110E+01
DAV:   8    -0.119724794260E+03   -0.23412E+00   -0.51103E+00 15592   0.429E+01    0.946E+00
DAV:   9    -0.119871078700E+03   -0.14628E+00   -0.42438E-01 13824   0.207E+01    0.675E+00
DAV:  10    -0.119839746084E+03    0.31333E-01   -0.69703E-01 14568   0.147E+01    0.228E+00
DAV:  11    -0.119935296936E+03   -0.95551E-01   -0.10381E-01 13880   0.659E+00    0.142E+00
DAV:  12    -0.119929315404E+03    0.59815E-02   -0.29185E-02 14464   0.526E+00    0.519E-01
DAV:  13    -0.119930324554E+03   -0.10092E-02   -0.46876E-03 11848   0.718E-01    0.229E-01
DAV:  14    -0.119929300438E+03    0.10241E-02   -0.31664E-03 15264   0.161E+00    0.107E-01
DAV:  15    -0.119929310800E+03   -0.10362E-04   -0.49366E-04 11792   0.154E-01    0.671E-02
DAV:  16    -0.119929278918E+03    0.31883E-04   -0.76497E-05 14080   0.140E-01    0.448E-02
DAV:  17    -0.119929280522E+03   -0.16043E-05   -0.20774E-05  9672   0.133E-01
   1 F= -.11992928E+03 E0= -.11992928E+03  d E =-.625338E-41  mag=     6.0000
  in kB      15.80120    15.80120    15.89849    -0.00000     0.00000     0.00000
  external pressure =       15.83 kB  Pullay stress =        0.00 kB

AlBr3 at 2 GPa, as DFT relaxed it:
C2/m; a 6.221, b 10.773, c 6.279, α 90.0, β 108.9, γ 90.0
Al 4h 0.500 0.333 0.500
Br 4i 0.229 0.000 0.743
Br 8j 0.248 0.174 0.261
Al has 6 Br at 2.48 Å.

VASP's OSZICAR for AlBr3 at 2 GPa, and the stress from its OUTCAR, to which the script adds a correction for the finite basis (the Pulay stress):
       N       E                     dE             d eps       ncg     rms          rms(c)
DAV:   1    -0.101682905916E+03   -0.10168E+03   -0.12950E+00  2728   0.654E+00    0.174E+00
DAV:   2    -0.101649588630E+03    0.33317E-01   -0.91846E-02  3136   0.139E+00    0.136E+00
DAV:   3    -0.101648213661E+03    0.13750E-02   -0.41206E-02  3224   0.821E-01    0.866E-01
DAV:   4    -0.101648438301E+03   -0.22464E-03   -0.47321E-03  3152   0.344E-01    0.760E-02
DAV:   5    -0.101648252465E+03    0.18584E-03   -0.54012E-04  3104   0.127E-01    0.213E-02
DAV:   6    -0.101648271531E+03   -0.19066E-04   -0.82173E-05  3504   0.395E-02    0.550E-02
DAV:   7    -0.101648260891E+03    0.10639E-04   -0.60728E-06  2704   0.109E-02    0.207E-02
DAV:   8    -0.101648260998E+03   -0.10650E-06   -0.69130E-07  2056   0.412E-03
   1 F= -.10164826E+03 E0= -.10164826E+03  d E =-.440771E-24
  in kB      19.78849    19.75221    19.87523     0.00000    -0.00000    -0.01926
  external pressure =       19.81 kB  Pullay stress =        0.00 kB
